# Local structure and the atoms' vibrations: NaZn2AsSe, polymorph F2-1

The nominal charges in NaZn2AsSe are Na +1, Zn +2, As -3 and Se -2.

Local structure and the atoms' vibrations of polymorph F2-1: near contacts, from the learned potential's harmonic phonons
| Pair | Contacts in the primitive cell | Mean length (Å) | Static variance (Å²) | Thermal σ² at 20 K (Å²) | At 300 K | Range of lengths (Å) | Range of σ² at 300 K |
| --- | --- | --- | --- | --- | --- | --- | --- |
| Na–Zn from 3.29 Å | 18 | 3.329 | 0.0006 | 0.0076 | 0.0301 | 3.293 to 3.373 | 0.0265 to 0.0321 |
| Na–Zn from 3.68 Å | 18 | 3.711 | 0.0002 | 0.0074 | 0.0272 | 3.683 to 3.726 | 0.0269 to 0.0274 |
| Na–As | 18 | 3.090 | 0.0015 | 0.0066 | 0.0226 | 3.052 to 3.168 | 0.0210 to 0.0261 |
| Na–Se | 18 | 3.031 | 0.0001 | 0.0068 | 0.0227 | 3.018 to 3.043 | 0.0221 to 0.0233 |
| Zn–As | 24 | 2.419 | 0.0015 | 0.0021 | 0.0047 | 2.377 to 2.508 | 0.0039 to 0.0067 |
| Zn–Se from 2.55 Å | 18 | 2.559 | 0.0000 | 0.0031 | 0.0095 | 2.548 to 2.564 | 0.0085 to 0.0099 |
| Zn–Se from 3.02 Å | 5 | 3.059 | 0.0009 | 0.0074 | 0.0528 | 3.022 to 3.105 | 0.0429 to 0.0627 |

The atoms' vibrations in F2-1, where β is the reduced partition function ratio for a nominal isotope one unit heavier than the element's mean mass
| Element | Kinetic energy at 300 K (meV) | Mean force constant (N/m) | 1000 ln β per mass unit at 300 K | At 600 K |
| --- | --- | --- | --- | --- |
| Na | 40.29 | 28 | 2.43 | 0.61 |
| Zn | 40.55 | 94 | 1.03 | 0.26 |
| As | 41.48 | 164 | 1.37 | 0.35 |
| Se | 40.14 | 86 | 0.66 | 0.17 |

Limits and warnings
The motion is harmonic, so the peaks are symmetric. These values have no error bar of their own. In a shaken cell the potential's harmonic forces are 1.05 times r²SCAN+rVV10's, and σ² goes as the inverse square root of that ratio when cold and as its inverse when hot.
In F2-1 46% of the rms force at 600 K isn't harmonic, so its values at that temperature and above are rough.
No separate long-range electric term is added to the phonons, so the splitting of longitudinal from transverse optical modes is missing at Γ and rough near it.

Wall time and hardware
The phonons, the pair distributions and the neutron spectra together, in the learned potential, for F2-1 (30 atoms in the cell): 17 s on one H100 and 20 CPU cores, both shared with up to five other calculations.
